# A shear to the peak of the stress for S34: Fe2CN2O

Its self-consistent runs, the preliminary ones and those for corrections included. Energies and band edges depend on the cutoff and k-points, and different programs and functionals share no zero
| Program | Functional | Cutoff (eV) | Cell | Å³/atom | k-points | Energy (eV) | Pressure (GPa) | Largest force (eV/Å) |
| --- | --- | --- | --- | --- | --- | --- | --- | --- |
| Our DFT code | r2scan+rvv10 (spin) | 500 | Fe4C2O2N4 | 9.913 | 30 | −21117.36243 | −0.997 | 0.2525 |
| Our DFT code | r2scan+rvv10 (spin) | 500 | Fe4C2O2N4 | 9.894 | 113 | −21117.40522 | −0.000 | 0.0002 |
| Our DFT code | r2scan+rvv10 (spin) | 500 | Fe4C2O2N4 | 9.894 | 209 | −21117.40568 | 0.010 | 0.0020 |
| Our DFT code | r2scan+rvv10 (spin) | 500 | Fe4C2O2N4 | 9.894 | 184 | −21117.40361 | −0.049 | 0.0002 |
| Our DFT code | r2scan+rvv10 (spin) | 500 | Fe4C2O2N4 | 9.993 | 184 | −21117.39646 | −1.420 | 0.0014 |
| Our DFT code | r2scan+rvv10 (spin) | 500 | Fe4C2O2N4 | 9.993 | 184 | −21117.39759 | −1.329 | 0.0003 |
| Our DFT code | r2scan+rvv10 (spin) | 500 | Fe4C2O2N4 | 9.993 | 184 | −21117.39096 | −1.871 | 0.0006 |
| Our DFT code | r2scan+rvv10 (spin) | 500 | Fe4C2O2N4 | 9.892 | 184 | −21117.40363 | 0.003 | 0.0003 |
| Our DFT code | r2scan+rvv10 (spin) | 500 | Fe4C2O2N4 | 9.892 | 184 | −21117.40363 | −0.002 | 0.0007 |
| Our DFT code | r2scan+rvv10 (spin) | 500 | Fe4C2O2N4 | 9.886 | 184 | −21117.37925 | −0.214 | 0.0010 |
| Our DFT code | r2scan+rvv10 (spin) | 500 | Fe4C2O2N4 | 9.874 | 184 | −21117.37941 | −0.035 | 0.0012 |
| Our DFT code | r2scan+rvv10 (spin) | 500 | Fe4C2O2N4 | 9.873 | 184 | −21117.37943 | 0.002 | 0.0006 |
| Our DFT code | r2scan+rvv10 (spin) | 500 | Fe4C2O2N4 | 9.847 | 184 | −21117.25257 | −0.596 | 0.0008 |
| Our DFT code | r2scan+rvv10 (spin) | 500 | Fe4C2O2N4 | 9.806 | 184 | −21117.29091 | 0.309 | 0.0002 |
| Our DFT code | r2scan+rvv10 (spin) | 500 | Fe4C2O2N4 | 9.819 | 184 | −21117.29166 | 0.177 | 0.0013 |
| Our DFT code | r2scan+rvv10 (spin) | 500 | Fe4C2O2N4 | 9.836 | 184 | −21117.29183 | 0.001 | 0.0015 |
| Our DFT code | r2scan+rvv10 (spin) | 500 | Fe4C2O2N4 | 9.800 | 184 | −21117.06428 | 0.087 | 0.0064 |
| Our DFT code | r2scan+rvv10 (spin) | 500 | Fe4C2O2N4 | 9.782 | 184 | −21117.07688 |  | 0.0896 |
| Our DFT code | r2scan+rvv10 (spin) | 500 | Fe4C2O2N4 | 9.782 | 184 | −21117.16012 | 0.937 | 0.0032 |
| Our DFT code | r2scan+rvv10 (spin) | 500 | Fe4C2O2N4 | 9.830 | 184 | −21117.07631 | −0.495 | 0.0024 |
| Our DFT code | r2scan+rvv10 (spin) | 500 | Fe4C2O2N4 | 9.810 | 184 | −21117.07577 | −0.240 | 0.0040 |
| Our DFT code | r2scan+rvv10 (spin) | 500 | Fe4C2O2N4 | 9.786 | 184 | −21117.07664 | −0.061 | 0.0050 |
| Our DFT code | r2scan+rvv10 (spin) | 500 | Fe4C2O2N4 | 9.782 | 184 | −21117.07669 | −0.012 | 0.0037 |
| Our DFT code | r2scan+rvv10 (spin) | 500 | Fe4C2O2N4 | 9.726 | 184 | −21116.88797 | 1.404 | 0.0075 |
| Our DFT code | r2scan+rvv10 (spin) | 500 | Fe4C2O2N4 | 9.871 | 184 | −21116.84287 | −0.570 | 0.0049 |
| Our DFT code | r2scan+rvv10 (spin) | 500 | Fe4C2O2N4 | 9.876 | 184 | −21116.84728 | −0.579 | 0.0056 |
| Our DFT code | r2scan+rvv10 (spin) | 500 | Fe4C2O2N4 | 9.821 | 184 | −21116.90276 | 0.319 | 0.0022 |
| Our DFT code | r2scan+rvv10 (spin) | 500 | Fe4C2O2N4 | 9.782 | 184 | −21116.91525 | 0.826 | 0.0049 |
| Our DFT code | r2scan+rvv10 (spin) | 500 | Fe4C2O2N4 | 9.824 | 184 | −21116.92184 | 0.519 | 0.0084 |
| Our DFT code | r2scan+rvv10 (spin) | 500 | Fe4C2O2N4 | 9.896 | 184 | −21116.94131 | 0.319 | 0.0015 |
| Our DFT code | r2scan+rvv10 (spin) | 500 | Fe4C2O2N4 | 10.015 | 184 | −21116.93756 | −0.098 | 0.0047 |
| Our DFT code | r2scan+rvv10 (spin) | 500 | Fe4C2O2N4 | 9.956 | 184 | −21116.83540 | −1.128 | 0.0029 |
| Our DFT code | r2scan+rvv10 (spin) | 500 | Fe4C2O2N4 | 9.790 | 184 | −21116.77585 |  | 1.5691 |
| Our DFT code | r2scan+rvv10 (spin) | 500 | Fe4C2O2N4 | 9.790 | 184 | −21116.91006 | 0.703 | 0.0093 |
| Our DFT code | r2scan+rvv10 (spin) | 500 | Fe4C2O2N4 | 9.872 | 184 | −21116.93177 | 0.508 | 0.0031 |
| Our DFT code | r2scan+rvv10 (spin) | 500 | Fe4C2O2N4 | 9.991 | 184 | −21116.93638 | 0.125 | 0.0019 |
| Our DFT code | r2scan+rvv10 (spin) | 500 | Fe4C2O2N4 | 9.955 | 184 | −21116.83575 | −1.119 | 0.0034 |
